# A shear to the peak of the stress for F1-1: CsAlSnAs2

Its self-consistent runs, the preliminary ones and those for corrections included. Energies and band edges depend on the cutoff and k-points, and different programs and functionals share no zero. A gap that is reported also takes in k-points off these meshes
| Program | Functional | Cutoff (eV) | Cell | Å³/atom | k-points | Energy (eV) | Band edges on its mesh (eV) | Pressure (GPa) | Largest force (eV/Å) |
| --- | --- | --- | --- | --- | --- | --- | --- | --- | --- |
| Our DFT code | r2scan+rvv10 | 500 | Cs4Al4Sn4As8 | 30.378 | 14 | −87959.05332 | 6.9328 7.9698 | 0.004 | 0.0040 |
| Our DFT code | r2scan+rvv10 | 500 | Cs4Al4Sn4As8 | 30.378 | 20 | −87959.05334 | 6.9328 7.9698 | 0.004 | 0.0042 |
| Our DFT code | r2scan+rvv10 | 500 | Cs4Al4Sn4As8 | 30.378 | 14 | −87959.04581 | 6.9377 7.9664 | 0.007 | 0.0005 |
| Our DFT code | r2scan+rvv10 | 500 | Cs4Al4Sn4As8 | 30.682 | 14 | −87959.03334 | 6.7979 7.8371 | −0.341 | 0.0010 |
| Our DFT code | r2scan+rvv10 | 500 | Cs4Al4Sn4As8 | 30.682 | 14 | −87959.03155 | 6.8351 7.8128 | −0.375 | 0.0021 |
| Our DFT code | r2scan+rvv10 | 500 | Cs4Al4Sn4As8 | 30.682 | 20 | −87959.03260 | 6.8348 7.9957 | −0.372 | 0.0010 |
| Our DFT code | r2scan+rvv10 | 500 | Cs4Al4Sn4As8 | 30.682 | 14 | −87959.03585 | 6.8507 7.8878 | −0.250 | 0.0009 |
| Our DFT code | r2scan+rvv10 | 500 | Cs4Al4Sn4As8 | 30.378 | 14 | −87959.04588 | 6.9362 7.9620 | −0.001 | 0.0007 |
| Our DFT code | r2scan+rvv10 | 500 | Cs4Al4Sn4As8 | 30.377 | 14 | −87958.96319 | 6.9437 7.9363 | 0.048 | 0.0012 |
| Our DFT code | r2scan+rvv10 | 500 | Cs4Al4Sn4As8 | 30.377 | 20 | −87958.96424 | 6.9433 8.1193 | 0.051 | 0.0002 |
| Our DFT code | r2scan+rvv10 | 500 | Cs4Al4Sn4As8 | 30.427 | 14 | −87958.96337 | 6.9276 7.9181 | −0.004 | 0.0014 |
| Our DFT code | r2scan+rvv10 | 500 | Cs4Al4Sn4As8 | 30.427 | 20 | −87958.96442 | 6.9274 8.1003 | −0.002 | 0.0003 |
| Our DFT code | r2scan+rvv10 | 500 | Cs4Al4Sn4As8 | 30.493 | 14 | −87958.70945 | 6.9272 7.8590 | 0.133 | 0.0011 |
| Our DFT code | r2scan+rvv10 | 500 | Cs4Al4Sn4As8 | 30.493 | 28 | −87958.71053 | 6.9480 8.0223 | 0.136 | 0.0018 |
| Our DFT code | r2scan+rvv10 | 500 | Cs4Al4Sn4As8 | 30.638 | 14 | −87958.71128 | 6.8770 7.8184 | −0.002 | 0.0011 |
| Our DFT code | r2scan+rvv10 | 500 | Cs4Al4Sn4As8 | 30.638 | 28 | −87958.71237 | 6.8989 7.9796 | 0.001 | 0.0024 |
| Our DFT code | r2scan+rvv10 | 500 | Cs4Al4Sn4As8 | 30.850 | 14 | −87958.32745 | 6.8931 7.7190 | 0.130 | 0.0010 |
| Our DFT code | r2scan+rvv10 | 500 | Cs4Al4Sn4As8 | 30.850 | 28 | −87958.32851 | 6.9143 7.8607 | 0.132 | 0.0023 |
| Our DFT code | r2scan+rvv10 | 500 | Cs4Al4Sn4As8 | 30.996 | 28 | −87958.33136 | 6.8669 7.8228 | 0.002 | 0.0017 |
| Our DFT code | r2scan+rvv10 | 500 | Cs4Al4Sn4As8 | 31.356 | 28 | −87957.86604 | 6.8325 7.6743 | 0.095 | 0.0012 |
| Our DFT code | r2scan+rvv10 | 500 | Cs4Al4Sn4As8 | 31.466 | 28 | −87957.86858 | 6.7978 7.6491 | 0.003 | 0.0013 |
| Our DFT code | r2scan+rvv10 | 500 | Cs4Al4Sn4As8 | 31.940 | 28 | −87957.37785 | 6.6502 7.4976 | 0.134 | 0.0007 |
| Our DFT code | r2scan+rvv10 | 500 | Cs4Al4Sn4As8 | 32.094 | 28 | −87957.38820 | 6.5869 7.4616 | 0.040 | 0.0010 |
| Our DFT code | r2scan+rvv10 | 500 | Cs4Al4Sn4As8 | 32.162 | 28 | −87957.66007 | 6.5184 7.4187 | −0.364 | 0.0015 |
| Our DFT code | r2scan+rvv10 | 500 | Cs4Al4Sn4As8 | 32.247 | 28 | −87957.66944 | 6.4902 7.4048 | −0.421 | 0.0018 |
| Our DFT code | r2scan+rvv10 | 500 | Cs4Al4Sn4As8 | 32.234 | 28 | −87957.80040 | 6.4755 7.5264 | −0.436 | 0.0019 |
| Our DFT code | r2scan+rvv10 | 500 | Cs4Al4Sn4As8 | 31.707 | 14 | −87957.86409 | 6.5812 7.7071 | −0.049 | 0.0019 |
| Our DFT code | r2scan+rvv10 | 500 | Cs4Al4Sn4As8 | 31.659 | 14 | −87957.86744 | 6.6014 7.6970 | −0.032 | 0.0011 |
| Our DFT code | r2scan+rvv10 | 500 | Cs4Al4Sn4As8 | 31.623 | 14 | −87957.86738 | 6.6136 7.7090 | −0.002 | 0.0017 |
| Our DFT code | r2scan+rvv10 | 500 | Cs4Al4Sn4As8 | 31.621 | 14 | −87957.86738 | 6.6143 7.7100 | 0.001 | 0.0018 |
| Our DFT code | r2scan+rvv10 | 500 | Cs4Al4Sn4As8 | 31.231 | 28 | −87958.10723 | 6.8337 7.7340 | −0.006 | 0.0007 |
| Our DFT code | r2scan+rvv10 | 500 | Cs4Al4Sn4As8 | 31.703 | 28 | −87957.62197 | 6.7495 7.5691 | 0.033 | 0.0019 |
| Our DFT code | r2scan+rvv10 | 500 | Cs4Al4Sn4As8 | 31.743 | 28 | −87957.62351 | 6.7373 7.5599 | 0.001 | 0.0019 |
| Our DFT code | r2scan+rvv10 | 500 | Cs4Al4Sn4As8 | 31.882 | 28 | −87957.50117 | 6.6890 7.5190 | 0.022 | 0.0008 |
| Our DFT code | r2scan+rvv10 | 500 | Cs4Al4Sn4As8 | 31.906 | 28 | −87957.50309 | 6.6824 7.5118 | 0.001 | 0.0014 |
